# Thermodynamic integration for F1-1: BaSrHgPbO4

Its self-consistent runs, the preliminary ones and those for corrections included. Energies and band edges depend on the cutoff and k-points, and different programs and functionals share no zero
| Program | Functional | Cutoff (eV) | Cell | Å³/atom | k-points | Energy (eV) | Pressure (GPa) | Largest force (eV/Å) |
| --- | --- | --- | --- | --- | --- | --- | --- | --- |
| VASP | r2scan+rvv10 | 600 | Ba1Sr1Pb1Hg1O4 | 19.245 | 23 | −190.06423 | 0.037 | 0.0071 |
| VASP | r2scan+rvv10 | 600 | Ba3Sr3Pb3Hg3O12 | 24.031 | 6 | −551.38785 | −3.434 | 4.5421 |
| VASP | r2scan+rvv10 | 600 | Ba3Sr3Pb3Hg3O12 | 18.954 | 7 | −568.66492 | 2.211 | 2.1711 |
| VASP | r2scan+rvv10 | 600 | Ba3Sr3Pb3Hg3O12 | 23.183 | 6 | −553.82729 | 1.235 | 3.8574 |
| VASP | r2scan+rvv10 | 600 | Ba3Sr3Pb3Hg3O12 | 22.896 | 8 | −558.00535 | −1.742 | 4.0579 |
| VASP | r2scan+rvv10 | 600 | Ba3Sr3Pb3Hg3O12 | 22.801 | 6 | −552.08731 | −0.841 | 4.7104 |
| VASP | r2scan+rvv10 | 600 | Ba3Sr3Pb3Hg3O12 | 20.174 | 7 | −564.40895 | −1.531 | 2.9319 |
| VASP | r2scan+rvv10 | 600 | Ba3Sr3Pb3Hg3O12 | 21.666 | 6 | −564.00340 | −0.509 | 3.3213 |
| VASP | r2scan+rvv10 | 600 | Ba3Sr3Pb3Hg3O12 | 20.113 | 8 | −565.17042 | −1.863 | 3.6374 |
| VASP | r2scan+rvv10 | 600 | Ba3Sr3Pb3Hg3O12 | 24.955 | 6 | −551.38193 | 1.755 | 4.0450 |
| VASP | r2scan+rvv10 | 600 | Ba3Sr3Pb3Hg3O12 | 20.354 | 7 | −567.06430 | −1.206 | 2.2945 |
| VASP | r2scan+rvv10 | 600 | Ba3Sr3Pb3Hg3O12 | 19.869 | 6 | −568.62339 | −0.412 | 1.5219 |
| VASP | r2scan+rvv10 | 600 | Ba3Sr3Pb3Hg3O12 | 19.623 | 8 | −566.17425 | −0.276 | 2.4676 |
| VASP | r2scan+rvv10 | 600 | Ba3Sr3Pb3Hg3O12 | 19.601 | 6 | −568.46495 | 0.010 | 1.9680 |
| VASP | r2scan+rvv10 | 600 | Ba3Sr3Pb3Hg3O12 | 28.023 | 7 | −549.88485 | −1.410 | 5.3512 |
| VASP | r2scan+rvv10 | 600 | Ba3Sr3Pb3Hg3O12 | 20.718 | 6 | −567.13059 | −2.241 | 2.6620 |
| VASP | r2scan+rvv10 | 600 | Ba3Sr3Pb3Hg3O12 | 26.700 | 8 | −553.26164 | −0.559 | 5.9675 |
| VASP | r2scan+rvv10 | 600 | Ba3Sr3Pb3Hg3O12 | 28.050 | 6 | −548.92823 | −0.404 | 7.8574 |
| VASP | r2scan+rvv10 | 600 | Ba3Sr3Pb3Hg3O12 | 25.791 | 7 | −551.36998 | −2.587 | 4.2909 |
